# A swap for S1: LuGa2W3

Its self-consistent runs, the preliminary ones and those for corrections included. Energies and band edges depend on the cutoff and k-points, and different programs and functionals share no zero
| Program | Functional | Cutoff (eV) | Cell | Å³/atom | k-points | Energy (eV) | Pressure (GPa) | Largest force (eV/Å) |
| --- | --- | --- | --- | --- | --- | --- | --- | --- |
| Our DFT code | r2scan+rvv10 | 500 | Lu4W12Ga8 | 17.092 | 10 | −214016.48479 | −0.013 | 0.1071 |
| Our DFT code | r2scan+rvv10 | 500 | Lu4W12Ga8 | 17.083 | 33 | −214016.55146 | 0.005 | 0.0023 |
| Our DFT code | r2scan+rvv10 | 500 | Lu4W12Ga8 | 17.083 | 72 | −214016.53933 | −0.001 | 0.0530 |
| Our DFT code | r2scan+rvv10 | 500 | Lu16Ga32W48 | 17.083 | 6 | −856063.73222 | 0.656 | 0.0087 |
| Our DFT code | r2scan+rvv10 (spin) | 500 | Lu16Ga32W48 | 17.083 | 6 | −856063.73222 | 0.656 | 0.0087 |
| Our DFT code | r2scan+rvv10 | 500 | Ga32Lu16W48 | 17.083 | 6 | −856063.73699 | 0.659 | 0.0088 |
| Our DFT code | r2scan+rvv10 (spin) | 500 | Ga32Lu16W48 | 17.083 | 6 | −856063.73699 | 0.659 | 0.0088 |
| Our DFT code | r2scan+rvv10 | 500 | Lu16Ga32W48 | 17.083 | 6 | −856063.36846 | 0.538 | 0.0138 |
| Our DFT code | r2scan+rvv10 (spin) | 500 | Lu16Ga32W48 | 17.083 | 6 | −856063.36846 | 0.538 | 0.0138 |
| Our DFT code | r2scan+rvv10 | 500 | Lu4W12Ga8 | 17.083 | 118 | −214016.54502 | −0.008 | 0.0429 |
| Our DFT code | r2scan+rvv10 | 500 | Lu4W12Ga8 | 17.083 | 39 | −214016.54101 |  |  |
| Our DFT code | r2scan+rvv10 | 500 | Lu4W12Ga8 | 17.083 | 18 | −214016.53263 | −0.002 | 0.0428 |
| Our DFT code | r2scan+rvv10 | 500 | Ga32Lu16W48 | 17.083 | 32 | −856063.71908 | 0.659 | 0.0272 |
| Our DFT code | r2scan+rvv10 | 500 | Lu16Ga32W48 | 17.083 | 32 | −856063.72440 | 0.658 | 0.0259 |
| Our DFT code | r2scan+rvv10 | 500 | Lu16W48Ga32 | 17.083 | 6 | −856066.13162 | −0.006 | 0.0053 |
